# A search for surface states for F1-1: LiCrGaCuCl6

Its self-consistent runs, the preliminary ones and those for corrections included. Energies and band edges depend on the cutoff and k-points, and different programs and functionals share no zero. A gap that is reported also takes in k-points off these meshes
| Program | Functional | Cutoff (eV) | Cell | Å³/atom | k-points | Energy (eV) | Band edges on its mesh (eV) | Pressure (GPa) | Largest force (eV/Å) |
| --- | --- | --- | --- | --- | --- | --- | --- | --- | --- |
| Our DFT code | r2scan+rvv10 (spin) | 500 | Li2Cu2Ga2Cr2Cl12 | 22.393 | 13 | −41032.90755 | 4.9084 5.9817 | −0.098 | 0.0447 |
| Our DFT code | r2scan+rvv10 (spin) | 500 | Li2Cu2Ga2Cr2Cl12 | 22.393 | 52 | −41032.90761 | 4.9098 5.9805 | −0.098 | 0.0447 |
| Our DFT code | r2scan+rvv10 (spin) | 500 | Li2Cu2Ga2Cr2Cl12 | 22.393 | 52 | −41032.90761 | 4.9098 5.9805 |  |  |
| Our DFT code | r2scan+rvv10 (spin) | 500 | Cl24Cu4Cr4Li4Ga4 | 32.715 | 10 | −82064.81731 | 2.0625 2.8301 | −0.209 | 0.7235 |
| Our DFT code | r2scan+rvv10 (spin) | 500 | Li2Cu2Ga2Cr2Cl12 | 22.393 | 20 | −41032.90757 | 4.9098 5.9825 | −0.098 | 0.0448 |
| Our DFT code | r2scan+rvv10 (spin) | 500 | Li6Cl36Cu6Ga6Cr6 | 41.995 | 6 | −123093.16509 |  | −0.388 | 1.1563 |
| Our DFT code | r2scan+rvv10 (spin) | 500 | Li2Cu2Ga2Cr2Cl12 | 22.393 | 22 | −41032.90758 | 4.9098 5.9788 | −0.098 | 0.0448 |
| Our DFT code | r2scan+rvv10 (spin) | 500 | Li6Cl36Cu6Ga6Cr6 | 41.995 | 23 | −123093.19091 |  | −0.390 | 1.1546 |
| Our DFT code | r2scan+rvv10 (spin) | 500 | Li2Cu2Ga2Cr2Cl12 | 22.393 | 293 | −41032.90760 |  | −0.098 | 0.0447 |
| Our DFT code | r2scan+rvv10 (spin) | 500 | Cl36Cu6Li6Cr6Ga6 | 41.459 | 6 | −123093.65126 |  | −0.335 | 1.1391 |
| Our DFT code | r2scan+rvv10 (spin) | 500 | Li2Cu2Ga2Cr2Cl12 | 22.393 | 22 | −41032.90758 | 4.9098 5.9825 | −0.098 | 0.0448 |
| Our DFT code | r2scan+rvv10 (spin) | 500 | Cl36Cu6Li6Cr6Ga6 | 41.459 | 19 | −123093.67568 |  | −0.337 | 1.1397 |
| Our DFT code | r2scan+rvv10 (spin) | 500 | Li2Cu2Ga2Cr2Cl12 | 22.393 | 235 | −41032.90760 |  | −0.098 | 0.0447 |
| Our DFT code | r2scan+rvv10 (spin) | 500 | Cl24Cu4Li4Cr4Ga4 | 50.992 | 4 | −82062.62017 |  | 0.023 | 0.5279 |
| Our DFT code | r2scan+rvv10 (spin) | 500 | Cl24Cu4Li4Cr4Ga4 | 50.992 | 10 | −82062.63279 |  | 0.024 | 0.5291 |
| Our DFT code | r2scan+rvv10 (spin) | 500 | Cl24Cu4Li4Cr4Ga4 | 50.992 | 19 | −82062.63276 |  | 0.024 | 0.5290 |
| Our DFT code | r2scan+rvv10 (spin) | 500 | Cl36Cu6Li6Cr6Ga6 | 41.459 | 10 | −123095.64113 |  | 0.043 | 0.2071 |
| Our DFT code | r2scan+rvv10 (spin) | 500 | Cl36Cu6Li6Cr6Ga6 | 41.459 | 19 | −123095.64109 |  | 0.043 | 0.2071 |
| Our DFT code | r2scan+rvv10 (spin) | 500 | Li2Cu2Ga2Cr2Cl12 | 22.393 | 14 | −41032.90759 | 4.9084 5.9825 | −0.098 | 0.0447 |
